# Searches of neighbouring compositions: Zr5Se4Xe12N24Cl12

DFT here is VASP in r²SCAN+rVV10. “The potential” is a learned interatomic potential.

ZrSe2Xe4N8Cl4, as DFT relaxed it:
P1; a 6.238, b 13.675, c 14.473, α 91.4, β 90.7, γ 95.7
Zr 0.988 0.336 0.163
Zr 0.482 0.300 0.329
Se 0.479 0.956 0.199
Se 0.281 0.957 0.054
Se 0.960 0.867 0.076
Se 0.797 0.010 0.133
Xe 0.523 0.843 0.826
Xe 0.456 0.676 0.092
Xe 0.973 0.643 0.884
Xe 0.471 0.712 0.426
Xe 0.442 0.566 0.684
Xe 0.001 0.790 0.631
Xe 0.016 0.945 0.388
Xe 0.059 0.049 0.815
N 0.982 0.329 0.814
N 0.079 0.181 0.532
N 0.601 0.218 0.938
N 0.499 0.439 0.900
N 0.906 0.472 0.553
N 0.928 0.542 0.517
N 0.477 0.029 0.612
N 0.020 0.635 0.267
N 0.916 0.695 0.266
N 0.548 0.968 0.576
N 0.536 0.275 0.649
N 0.461 0.275 0.717
N 0.994 0.189 0.598
N 0.965 0.394 0.773
N 0.374 0.449 0.951
N 0.581 0.141 0.913
Cl 0.108 0.242 0.042
Cl 0.872 0.468 0.085
Cl 0.337 0.429 0.214
Cl 0.132 0.208 0.280
Cl 0.599 0.166 0.404
Cl 0.632 0.234 0.170
Cl 0.834 0.405 0.320
Cl 0.368 0.393 0.453
Zr has 6 Cl at 2.33–2.67 Å; N–N contacts of 1.10 Å; Se–Se contacts of 2.27–2.43 Å.

The relaxation of ZrSe2Xe4N8Cl4 on the coarser k-mesh, printed by the script:
step   energy/eV  volume/Å³  force/(eV/Å)  pressure/GPa  cycles
   1  -503.51881    1237.09        0.2714         0.154      11
   2  -503.51527   1212.506        0.2689         0.274      12
   3  -503.54399   1230.383        0.1157        -0.001      12
   4  -503.54516   1227.129        0.1158        -0.012      11
   5  -503.54881   1227.884        0.0187         0.002      12

VASP's OSZICAR for ZrSe2Xe4N8Cl4, on the final 4×2×2 k-mesh:
       N       E                     dE             d eps       ncg     rms          rms(c)
DAV:   1    -0.503652625971E+03   -0.50365E+03   -0.69595E+00  4512   0.114E+01    0.284E+00
DAV:   2    -0.503565955756E+03    0.86670E-01   -0.33134E-01  5672   0.224E+00    0.187E+00
DAV:   3    -0.503560811412E+03    0.51443E-02   -0.85492E-02  5896   0.886E-01    0.740E-01
DAV:   4    -0.503561538734E+03   -0.72732E-03   -0.12486E-02  5808   0.337E-01    0.191E-01
DAV:   5    -0.503561332713E+03    0.20602E-03   -0.23868E-03  5512   0.150E-01    0.792E-02
DAV:   6    -0.503561245400E+03    0.87313E-04   -0.47038E-04  5360   0.724E-02    0.364E-02
DAV:   7    -0.503561180986E+03    0.64414E-04   -0.92337E-05  4824   0.424E-02    0.149E-02
DAV:   8    -0.503561156405E+03    0.24580E-04   -0.77816E-05  4776   0.268E-02    0.783E-03
DAV:   9    -0.503561144293E+03    0.12112E-04   -0.18189E-05  3304   0.201E-02    0.442E-03
DAV:  10    -0.503561143131E+03    0.11624E-05   -0.19189E-05  3016   0.163E-02
   1 F= -.50356114E+03 E0= -.50356114E+03  d E =-.583572E-22

Zr2Se2Xe4N9Cl5, as DFT relaxed it:
P1; a 6.797, b 10.138, c 20.735, α 87.1, β 84.6, γ 73.2
Zr 0.180 0.041 0.815
Zr 0.709 0.081 0.726
Zr 0.809 0.491 0.208
Zr 0.352 0.429 0.275
Se 0.467 0.488 0.150
Se 0.659 0.276 0.194
Se 0.581 0.559 0.315
Se 0.800 0.197 0.817
Xe 0.071 0.928 0.105
Xe 0.893 0.542 0.878
Xe 0.959 0.010 0.327
Xe 0.963 0.542 0.656
Xe 0.421 0.550 0.764
Xe 0.532 0.918 0.215
Xe 0.623 0.880 0.988
Xe 0.029 0.637 0.455
N 0.341 0.296 0.535
N 0.667 0.933 0.631
N 0.482 0.829 0.435
N 0.422 0.187 0.527
N 0.647 0.877 0.589
N 0.489 0.911 0.399
N 0.040 0.975 0.521
N 0.810 0.304 0.435
N 0.530 0.557 0.547
N 0.163 0.967 0.552
N 0.901 0.295 0.477
N 0.432 0.636 0.580
N 0.384 0.516 0.955
N 0.359 0.203 0.071
N 0.812 0.202 0.987
N 0.337 0.595 0.992
N 0.780 0.293 0.017
N 0.244 0.275 0.042
Cl 0.349 0.269 0.362
Cl 0.064 0.918 0.717
Cl 0.147 0.856 0.883
Cl 0.909 0.596 0.111
Cl 0.568 0.893 0.784
Cl 0.763 0.222 0.636
Cl 0.321 0.182 0.719
Cl 0.272 0.174 0.888
Cl 0.031 0.624 0.266
Cl 0.124 0.296 0.221
Zr has 3 to 5 Cl at 2.33–2.72 Å; N–N contacts of 1.10 Å; Se–Se contacts of 2.35 Å.

The relaxation of Zr2Se2Xe4N9Cl5 on the coarser k-mesh, printed by the script:
step   energy/eV  volume/Å³  force/(eV/Å)  pressure/GPa  cycles
   1  -593.21768   1373.396        0.2138         0.209      10
   2  -593.21323   1346.098        0.2249         0.349      10
   3  -593.24951   1361.107        0.0322             0      12

VASP's OSZICAR for Zr2Se2Xe4N9Cl5, on the final 4×3×1 k-mesh:
       N       E                     dE             d eps       ncg     rms          rms(c)
DAV:   1    -0.593499604249E+03   -0.59350E+03   -0.95851E+00  3048   0.121E+01    0.347E+00
DAV:   2    -0.593258477970E+03    0.24113E+00   -0.54738E-01  3800   0.274E+00    0.205E+00
DAV:   3    -0.593257891038E+03    0.58693E-03   -0.14673E-01  4048   0.104E+00    0.100E+00
DAV:   4    -0.593257652001E+03    0.23904E-03   -0.19932E-02  4280   0.435E-01    0.249E-01
DAV:   5    -0.593257185635E+03    0.46637E-03   -0.45521E-03  3856   0.175E-01    0.106E-01
DAV:   6    -0.593257001305E+03    0.18433E-03   -0.88333E-04  3792   0.930E-02    0.495E-02
DAV:   7    -0.593256911390E+03    0.89915E-04   -0.21225E-04  3656   0.463E-02    0.193E-02
DAV:   8    -0.593256898589E+03    0.12801E-04   -0.99812E-05  3344   0.242E-02
   1 F= -.59325690E+03 E0= -.59325690E+03  d E =-.358948E-20

N, as DFT relaxed it:
P42/mnm; a 3.963, b 3.963, c 5.140, α 90.0, β 90.0, γ 90.0
N 4f 0.902 0.902 0.000
N–N contacts of 1.10 Å.

The relaxation of N on the coarser k-mesh, printed by the script:
step  energy/eV  volume/Å³  force/(eV/Å)  pressure/GPa  cycles
   1  -36.09055     89.163        0.7985          0.74       8
   2   -36.0929     87.388        0.8177         0.817       9
   3  -36.09998     82.655        0.3877         0.419       8
   4  -36.10111     82.069        0.0048        -0.115       8
   5  -36.10132     81.142        0.0217        -0.126       8
   6  -36.10168     80.093        0.0029        -0.033       7
   7  -36.10164     80.718        0.0047        -0.097       9

VASP's OSZICAR for N, on the final 8×8×7 k-mesh:
       N       E                     dE             d eps       ncg     rms          rms(c)
DAV:   1    -0.361053631911E+02   -0.36105E+02   -0.62533E-01  2880   0.129E+01    0.654E-01
DAV:   2    -0.361016075789E+02    0.37556E-02   -0.13183E-02  3856   0.107E+00    0.344E-01
DAV:   3    -0.361016013554E+02    0.62235E-05   -0.34395E-03  4232   0.624E-01    0.723E-02
DAV:   4    -0.361016443095E+02   -0.42954E-04   -0.12937E-04  4576   0.113E-01    0.242E-02
DAV:   5    -0.361016557735E+02   -0.11464E-04   -0.96922E-06  3792   0.270E-02    0.373E-03
DAV:   6    -0.361016569957E+02   -0.12222E-05   -0.75123E-07  3240   0.107E-02    0.120E-03
DAV:   7    -0.361016577175E+02   -0.72180E-06   -0.36364E-07  3216   0.700E-03
   1 F= -.36101658E+02 E0= -.36101658E+02  d E =-.258981E-11

Se, as DFT relaxed it:
P3221; a 4.321, b 4.321, c 5.025, α 90.0, β 90.0, γ 120.0
Se 3b 0.227 0.000 0.167
Se has 2 neighbours at 2.39 Å.

The relaxation of Se on the coarser k-mesh, printed by the script:
step  energy/eV  volume/Å³  force/(eV/Å)  pressure/GPa  cycles
   1  -42.43173     93.942        0.1435        -0.918       8
   2  -42.44611     92.073        0.1413        -0.785      10
   3  -42.48799      84.55        0.1591        -0.016      11
   4  -42.49432     79.294        0.0917         0.729      10
   5   -42.4967     81.234        0.0034         0.011      10

VASP's OSZICAR for Se, on the final 9×9×7 k-mesh:
       N       E                     dE             d eps       ncg     rms          rms(c)
DAV:   1    -0.424946337211E+02   -0.42495E+02   -0.27271E-01  3408   0.328E+00    0.180E-01
DAV:   2    -0.424967003052E+02   -0.20666E-02   -0.12193E-02  4392   0.531E-01    0.134E-01
DAV:   3    -0.424969755002E+02   -0.27519E-03   -0.60972E-04  3792   0.162E-01    0.247E-02
DAV:   4    -0.424969859573E+02   -0.10457E-04   -0.82491E-05  4392   0.472E-02    0.141E-02
DAV:   5    -0.424969899570E+02   -0.39997E-05   -0.12742E-05  3912   0.255E-02    0.354E-03
DAV:   6    -0.424969902250E+02   -0.26799E-06   -0.15070E-06  3768   0.547E-03
   1 F= -.42496990E+02 E0= -.42496990E+02  d E =-.401411E-13

The lowest states of the two searches for Zr2SeXe4N8Cl4, in the potential:
group  atoms  Å³/atom  meV/atom
P1        38    31.21       0.0
P1        38    31.17       0.1
P1        38    31.15       1.7
P1        38    31.64       2.2
P1        38    31.64       2.4
P1        38    31.84       3.1
P1        38    31.49      45.4
P1        38    31.47      45.4
P1        38    30.97      45.4
P1        38    31.66      45.5
P1        38    31.58      45.5
P1        38    31.47      45.8

The lowest of them:
P1; a 7.218, b 12.805, c 13.487, α 105.1, β 97.6, γ 94.0
Zr 0.663 0.313 0.608
Zr 0.209 0.260 0.639
Zr 0.359 0.100 0.449
Zr 0.875 0.060 0.421
Se 0.140 0.959 0.512
Se 0.670 0.085 0.572
Xe 0.337 0.031 0.035
Xe 0.380 0.668 0.957
Xe 0.516 0.601 0.253
Xe 0.794 0.083 0.869
Xe 0.053 0.660 0.414
Xe 0.802 0.316 0.177
Xe 0.606 0.781 0.574
Xe 0.259 0.348 0.014
N 0.276 0.399 0.379
N 0.939 0.590 0.094
N 0.121 0.109 0.530
N 0.277 0.852 0.766
N 0.219 0.467 0.634
N 0.322 0.905 0.295
N 0.828 0.925 0.072
N 0.791 0.696 0.817
N 0.226 0.554 0.637
N 0.271 0.833 0.229
N 0.889 0.848 0.052
N 0.903 0.642 0.802
N 0.858 0.552 0.017
N 0.329 0.353 0.309
N 0.129 0.842 0.730
N 0.402 0.258 0.537
Cl 0.683 0.483 0.569
Cl 0.963 0.343 0.749
Cl 0.586 0.127 0.322
Cl 0.096 0.104 0.299
Cl 0.271 0.147 0.751
Cl 0.932 0.284 0.490
Cl 0.759 0.883 0.309
Cl 0.512 0.374 0.765
Zr has 4 to 6 N/Cl at 1.98–2.77 Å; Se has 0 or 1 N at 1.89 Å; N–N contacts of 1.10 Å.

The lowest states of the two searches for Zr2SeXe5N9Cl5, in the potential:
group  atoms  Å³/atom  meV/atom
P1        44    33.64       0.0
P1        44    32.21       0.9
P1        44    32.09       1.6
P1        44    32.73       5.9
P1        44    33.35       5.9
P1        44    32.76       6.0
P1        44    31.98      10.5
P1        22    32.27      10.6
P1        44    32.19      10.8
P1        44    32.25      11.4
P1        44    32.13      12.0
P1        44    33.02      13.7

The lowest of them:
P1; a 7.476, b 14.138, c 15.992, α 64.2, β 81.1, γ 77.1
Zr 0.797 0.425 0.305
Zr 0.738 0.169 0.461
Zr 0.372 0.153 0.169
Zr 0.922 0.217 0.241
Se 0.878 0.438 0.130
Se 0.160 0.389 0.198
Xe 0.736 0.083 0.833
Xe 0.714 0.825 0.653
Xe 0.260 0.836 0.522
Xe 0.525 0.520 0.738
Xe 0.064 0.511 0.620
Xe 0.249 0.176 0.704
Xe 0.189 0.840 0.798
Xe 0.363 0.776 0.232
Xe 0.670 0.757 0.975
Xe 0.929 0.284 0.918
N 0.172 0.729 0.056
N 0.197 0.990 0.956
N 0.159 0.645 0.085
N 0.892 0.798 0.346
N 0.826 0.889 0.109
N 0.484 0.602 0.470
N 0.630 0.583 0.484
N 0.856 0.264 0.343
N 0.302 0.991 0.997
N 0.514 0.507 0.995
N 0.159 0.366 0.460
N 0.381 0.515 0.968
N 0.801 0.974 0.096
N 0.869 0.773 0.421
N 0.918 0.566 0.871
N 0.033 0.594 0.821
N 0.189 0.247 0.219
N 0.052 0.376 0.416
Cl 0.881 0.591 0.276
Cl 0.433 0.145 0.468
Cl 0.487 0.479 0.263
Cl 0.932 0.079 0.584
Cl 0.513 0.991 0.280
Cl 0.622 0.254 0.163
Cl 0.646 0.343 0.479
Cl 0.423 0.211 0.007
Cl 0.090 0.079 0.175
Cl 0.846 0.044 0.378
Zr has 4 or 5 N/Cl at 1.97–2.67 Å; Se has 0 or 1 N at 1.86 Å; N–N contacts of 1.10 Å; Se–Se contacts of 2.35 Å.

The lowest states of the two searches for Zr3Se2Xe7N14Cl6, in the potential:
group  atoms  Å³/atom  meV/atom
P1        64    31.90       0.0
P1        64    31.72       0.4
P1        64    31.94       0.7
P1        64    32.10       0.9
P1        64    32.14       1.0
P1        64    32.40       1.4
P1        64    31.58      12.9
P1        64    33.15      16.2
P1        64    32.55      21.1
P1        64    33.13      22.8
P1        64    32.02      24.2
P1        64    32.65      24.4

The lowest of them:
P1; a 12.405, b 13.298, c 13.958, α 106.0, β 103.5, γ 103.4
Zr 0.396 0.269 0.082
Zr 0.421 0.035 0.971
Zr 0.317 0.055 0.159
Zr 0.473 0.940 0.419
Zr 0.435 0.000 0.636
Zr 0.276 0.071 0.442
Se 0.311 0.790 0.500
Se 0.223 0.842 0.357
Se 0.156 0.968 0.966
Se 0.223 0.108 0.900
Xe 0.730 0.742 0.489
Xe 0.644 0.347 0.621
Xe 0.946 0.172 0.246
Xe 0.275 0.346 0.779
Xe 0.935 0.638 0.765
Xe 0.437 0.494 0.455
Xe 0.122 0.494 0.267
Xe 0.849 0.838 0.011
Xe 0.210 0.576 0.628
Xe 0.646 0.509 0.925
Xe 0.945 0.282 0.560
Xe 0.875 0.670 0.236
Xe 0.393 0.687 0.955
Xe 0.929 0.365 0.871
N 0.684 0.257 0.336
N 0.551 0.754 0.719
N 0.670 0.171 0.291
N 0.953 0.972 0.411
N 0.295 0.940 0.011
N 0.956 0.044 0.653
N 0.115 0.668 0.075
N 0.444 0.736 0.307
N 0.901 0.050 0.705
N 0.439 0.150 0.117
N 0.276 0.403 0.043
N 0.112 0.739 0.051
N 0.419 0.650 0.256
N 0.647 0.791 0.745
N 0.753 0.312 0.130
N 0.940 0.084 0.949
N 0.807 0.363 0.097
N 0.232 0.465 0.041
N 0.468 0.872 0.535
N 0.646 0.820 0.209
N 0.881 0.524 0.468
N 0.056 0.831 0.644
N 0.716 0.890 0.213
N 0.430 0.058 0.512
N 0.045 0.000 0.417
N 0.884 0.479 0.390
N 0.064 0.787 0.568
N 0.876 0.128 0.961
Cl 0.536 0.443 0.189
Cl 0.243 0.231 0.167
Cl 0.596 0.994 0.017
Cl 0.154 0.998 0.241
Cl 0.676 0.012 0.452
Cl 0.493 0.228 0.941
Cl 0.415 0.171 0.357
Cl 0.246 0.050 0.614
Cl 0.622 0.108 0.756
Cl 0.234 0.240 0.493
Cl 0.369 0.922 0.774
Cl 0.418 0.924 0.219
Zr has 4 to 6 N/Cl at 1.93–2.69 Å; Se has 0 or 1 N at 1.85–1.87 Å; N–N contacts of 1.10 Å; Se–Se contacts of 2.38–2.39 Å.

The lowest states of the two searches for Zr2Se2Xe4N9Cl5, in the potential:
group  atoms  Å³/atom  meV/atom
P1        44    31.21       0.0
P1        44    32.03       0.2
P1        44    31.23       0.3
P1        44    31.70       0.3
P1        44    31.43       0.5
P1        44    31.70       1.0
P1        44    32.04       6.9
P1        44    32.20       7.1
P1        44    32.10       7.2
P1        44    32.07       7.3
P1        44    32.29       7.5
P1        44    31.68       7.6

The lowest of them:
P1; a 6.756, b 10.212, c 20.895, α 87.2, β 84.7, γ 73.1
Zr 0.180 0.040 0.815
Zr 0.708 0.082 0.727
Zr 0.808 0.490 0.208
Zr 0.354 0.427 0.274
Se 0.470 0.483 0.150
Se 0.662 0.275 0.195
Se 0.576 0.562 0.312
Se 0.797 0.196 0.818
Xe 0.069 0.930 0.104
Xe 0.896 0.542 0.877
Xe 0.961 0.007 0.326
Xe 0.964 0.540 0.656
Xe 0.421 0.552 0.764
Xe 0.532 0.921 0.214
Xe 0.623 0.875 0.988
Xe 0.037 0.636 0.453
N 0.339 0.297 0.536
N 0.665 0.932 0.631
N 0.484 0.830 0.434
N 0.420 0.188 0.527
N 0.644 0.877 0.590
N 0.491 0.912 0.398
N 0.038 0.974 0.521
N 0.809 0.305 0.435
N 0.531 0.557 0.546
N 0.164 0.966 0.553
N 0.901 0.295 0.477
N 0.431 0.635 0.578
N 0.382 0.517 0.956
N 0.359 0.204 0.070
N 0.812 0.204 0.986
N 0.334 0.596 0.993
N 0.780 0.294 0.016
N 0.244 0.276 0.042
Cl 0.353 0.272 0.361
Cl 0.065 0.922 0.718
Cl 0.146 0.858 0.881
Cl 0.907 0.599 0.114
Cl 0.566 0.896 0.784
Cl 0.762 0.221 0.639
Cl 0.319 0.183 0.721
Cl 0.272 0.171 0.888
Cl 0.031 0.618 0.267
Cl 0.126 0.296 0.220
Zr has 3 to 5 Cl at 2.32–2.69 Å; N–N contacts of 1.10 Å; Se–Se contacts of 2.35 Å.

The lowest states of the two searches for ZrSe2Xe4N8Cl4, in the potential:
group  atoms  Å³/atom  meV/atom
P1        38    32.55       0.0
P1        38    32.53       0.1
P1        38    32.87       0.4
P1        38    32.83       0.5
P1        38    32.95       0.6
P1        38    33.02       0.7
P1        38    32.88      20.2
P1        38    32.98      20.9
P1        38    32.04      22.1
P1        38    32.71      22.7
P1        38    32.49      23.0
P1        38    32.83      23.2

The lowest of them:
P1; a 6.218, b 13.746, c 14.544, α 91.2, β 90.6, γ 95.5
Zr 0.986 0.336 0.164
Zr 0.480 0.299 0.327
Se 0.481 0.958 0.197
Se 0.286 0.957 0.054
Se 0.963 0.871 0.083
Se 0.801 0.014 0.133
Xe 0.523 0.842 0.828
Xe 0.457 0.678 0.093
Xe 0.973 0.645 0.888
Xe 0.471 0.716 0.427
Xe 0.444 0.568 0.683
Xe 0.001 0.791 0.631
Xe 0.014 0.945 0.386
Xe 0.058 0.046 0.816
N 0.985 0.328 0.814
N 0.078 0.179 0.532
N 0.600 0.217 0.938
N 0.503 0.439 0.900
N 0.906 0.471 0.553
N 0.927 0.540 0.516
N 0.477 0.030 0.610
N 0.020 0.632 0.269
N 0.915 0.692 0.269
N 0.549 0.969 0.575
N 0.537 0.276 0.647
N 0.462 0.276 0.715
N 0.992 0.187 0.597
N 0.967 0.393 0.773
N 0.376 0.449 0.951
N 0.579 0.140 0.913
Cl 0.107 0.244 0.043
Cl 0.871 0.467 0.087
Cl 0.335 0.427 0.214
Cl 0.130 0.209 0.279
Cl 0.598 0.166 0.401
Cl 0.630 0.235 0.170
Cl 0.833 0.403 0.319
Cl 0.366 0.391 0.450
Zr has 6 Cl at 2.31–2.65 Å; N–N contacts of 1.10 Å; Se–Se contacts of 2.28–2.40 Å.

The lowest states of the two searches for Zr2SeXe3N7Cl3, in the potential:
group  atoms  Å³/atom  meV/atom
P1        32    31.38       0.0
P1        32    31.49       0.6
P1        64    30.85       0.6
P1        64    31.08       1.1
P1        64    31.52       1.2
P1        32    31.20       1.7
P1        64    30.82       6.0
P1        64    30.89       6.3
P1        64    31.14       6.3
P1        64    31.01       6.3
P1        64    30.92       6.4
P1        64    30.74       6.4

The lowest of them:
P1; a 6.493, b 10.844, c 14.380, α 96.7, β 92.7, γ 91.5
Zr 0.862 0.535 0.209
Zr 0.463 0.578 0.866
Zr 0.000 0.513 0.949
Zr 0.295 0.607 0.121
Se 0.149 0.673 0.288
Se 0.801 0.702 0.915
Xe 0.128 0.514 0.532
Xe 0.361 0.894 0.516
Xe 0.650 0.073 0.077
Xe 0.421 0.072 0.787
Xe 0.432 0.220 0.379
Xe 0.907 0.161 0.597
N 0.614 0.596 0.438
N 0.669 0.579 0.367
N 0.198 0.822 0.097
N 0.151 0.915 0.085
N 0.873 0.856 0.692
N 0.642 0.457 0.632
N 0.142 0.195 0.000
N 0.961 0.998 0.294
N 0.098 0.286 0.980
N 0.857 0.982 0.350
N 0.809 0.768 0.656
N 0.598 0.492 0.703
N 0.008 0.520 0.091
N 0.290 0.595 0.976
Cl 0.663 0.381 0.897
Cl 0.928 0.343 0.268
Cl 0.325 0.724 0.772
Cl 0.641 0.724 0.176
Cl 0.169 0.417 0.798
Cl 0.494 0.423 0.150
Zr has 4 N/Cl at 1.97–2.71 Å; N–N contacts of 1.10 Å.
